# HSE06 in a strained film for F1-1: Sc2SnI8

Its self-consistent runs, the preliminary ones and those for corrections included. Energies and band edges depend on the cutoff and k-points, and different programs and functionals share no zero. A gap that is reported also takes in k-points off these meshes
| Program | Functional | Cutoff (eV) | Cell | Å³/atom | k-points | Energy (eV) | Band edges on its mesh (eV) | Pressure (GPa) | Largest force (eV/Å) |
| --- | --- | --- | --- | --- | --- | --- | --- | --- | --- |
| Our DFT code | r2scan+rvv10 | 500 | Sc4Sn2I16 | 39.310 | 31 | −141073.82604 | 5.1182 7.0264 | −0.114 | 0.0006 |
| Our DFT code | r2scan+rvv10 | 500 | Sc4Sn2I16 | 39.705 | 31 | −141073.81209 | 4.9786 6.9167 | −0.259 | 0.0008 |
| Our DFT code | r2scan+rvv10 | 500 | Sc4Sn2I16 | 39.705 | 31 | −141073.81523 | 4.9937 6.9104 | −0.211 | 0.0004 |
| Our DFT code | r2scan+rvv10 | 500 | Sc4Sn2I16 | 39.705 | 31 | −141073.81080 | 4.9742 6.9165 | −0.264 | 0.0005 |
| Our DFT code | r2scan+rvv10 | 500 | Sc4Sn2I16 | 39.310 | 31 | −141073.82297 | 5.1271 7.0234 | −0.087 | 0.0010 |
| Our DFT code | r2scan+rvv10 | 500 | Sc4Sn2I16 | 39.310 | 31 | −141073.82186 | 5.1173 7.0250 | −0.111 | 0.0005 |
| Our DFT code | r2scan+rvv10 | 500 | Sc4Sn2I16 | 39.310 | 31 | −141073.82317 | 5.1157 7.0253 | −0.111 | 0.0010 |
| Our DFT code | r2scan+rvv10 | 500 | Sc4Sn2I16 | 39.026 | 31 | −141073.82567 | 5.2271 7.1041 | 0.016 | 0.0022 |
| Our DFT code | r2scan+rvv10 | 500 | Sc4Sn2I16 | 39.596 | 31 | −141073.81594 | 5.0098 6.9489 | −0.240 | 0.0010 |
| Our DFT code | r2scan+rvv10 | 500 | Sc4Sn2I16 | 39.024 | 31 | −141073.82570 | 5.2277 7.1047 | 0.017 | 0.0022 |
| Our DFT code | r2scan+rvv10 | 500 | Sc4Sn2I16 | 39.598 | 31 | −141073.81591 | 5.0093 6.9484 | −0.240 | 0.0010 |
| Our DFT code | hse06 | 500 | Sc4Sn2I16 | 39.310 | 4 | −140906.90441 | 4.8360 7.4897 |  |  |
| Our DFT code | r2scan+rvv10 | 500 | Sc4Sn2I16 | 39.024 | 7 | −141073.82621 | 5.1741 7.1167 |  |  |
| Our DFT code | r2scan+rvv10 | 500 | Sc4Sn2I16 | 39.310 | 7 | −141073.82659 | 5.0612 7.0394 |  |  |
| Our DFT code | r2scan+rvv10 | 500 | Sc4Sn2I16 | 39.598 | 7 | −141073.81653 | 4.9491 6.9624 |  |  |
| Our DFT code | hse06 | 500 | Sc4Sn2I16 | 39.024 | 4 | −140906.87183 | 4.9542 7.5631 |  |  |
| Our DFT code | hse06 | 500 | Sc4Sn2I16 | 39.310 | 4 | −140906.90728 | 4.8403 7.4909 |  |  |
| Our DFT code | hse06 | 500 | Sc4Sn2I16 | 39.598 | 4 | −140906.93260 | 4.7273 7.4152 |  |  |
